# A search for the first reaction for F1-1: TaTi4NbVPS16Cl4

Its self-consistent runs, the preliminary ones and those for corrections included. Energies and band edges depend on the program, functional, cutoff and k-points. VASP's pressures are less well converged than its energies
| Program | Functional | Cutoff (eV) | Cell | Å³/atom | k-points | Energy (eV) | Pressure (GPa) | Largest force (eV/Å) |
| --- | --- | --- | --- | --- | --- | --- | --- | --- |
| VASP | r2scan+rvv10 (spin) | 500 | Ti2Cl8 | 28.034 | 9 | −94.36588 |  | 0.0853 |
| VASP | r2scan+rvv10 | 600 | Ti2Cl8 | 24.655 | 7 | −94.53747 | 0.004 | 0.0139 |
| VASP | r2scan+rvv10 | 600 | Ti2Cl8 | 24.455 | 8 | −94.53882 | 0.025 | 0.0058 |
| VASP | r2scan+rvv10 | 600 | Ti2Cl8 | 24.455 | 32 | −94.53920 | 0.145 | 0.0052 |
| VASP | r2scan+rvv10 (spin) | 500 | Ti3S6 | 21.595 | 6 | −105.08951 |  | 0.1158 |
| VASP | r2scan+rvv10 | 600 | Ti3S6 | 19.352 | 6 | −105.31166 | 0.054 | 0.0377 |
| VASP | r2scan+rvv10 | 600 | Ti3S6 | 19.280 | 7 | −105.28867 | −0.026 | 0.0031 |
| VASP | r2scan+rvv10 | 600 | Ti3S6 | 19.280 | 28 | −105.34750 | −0.013 | 0.0117 |
| VASP | r2scan+rvv10 (spin) | 500 | Ti6S12 | 19.280 | 17 | −210.60104 |  | 0.0158 |
| VASP | r2scan+rvv10 | 500 | Ti3S6 | 19.280 | 18 | −105.29979 |  | 0.0161 |
| VASP | r2scan+rvv10 | 500 | Ti3S6 | 19.280 | 16 | −105.27755 |  | 0.0159 |
| VASP | r2scan+rvv10 | 600 | Ti3S6 | 19.280 | 19 | −105.35066 | −0.008 | 0.0126 |
| VASP | r2scan+rvv10 (spin) | 500 | Nb2S4Cl4 | 23.502 | 10 | −118.75884 |  | 0.1110 |
| VASP | r2scan+rvv10 | 600 | Nb2S4Cl4 | 21.607 | 8 | −118.87833 | 0.073 | 0.0155 |
| VASP | r2scan+rvv10 | 600 | Nb2S4Cl4 | 21.639 | 9 | −118.87896 | 0.003 | 0.0044 |
| VASP | r2scan+rvv10 | 600 | Nb2S4Cl4 | 21.639 | 33 | −118.87903 | 0.102 | 0.0054 |
| VASP | r2scan+rvv10 (spin) | 500 | Nb2V2S10 | 20.405 | 8 | −175.91942 |  | 0.2350 |
| VASP | r2scan+rvv10 (spin) | 600 | Nb2V2S10 | 18.884 | 13 | −176.15457 | −0.007 | 0.0128 |
| VASP | r2scan+rvv10 (spin) | 600 | Nb2V2S10 | 18.889 | 15 | −176.15540 | −0.040 | 0.0085 |
| VASP | r2scan+rvv10 | 500 | Nb2V2S10 | 18.889 | 33 | −175.39947 |  | 1.0681 |
| VASP | r2scan+rvv10 (spin) | 500 | Nb2V2S10 | 18.889 | 33 | −176.08992 |  | 0.0201 |
| VASP | r2scan+rvv10 (spin) | 500 | Nb2V2S10 | 18.889 | 33 | −175.79476 |  | 0.5242 |
| VASP | r2scan+rvv10 (spin) | 500 | Nb4V4S20 | 18.889 | 18 | −352.17067 |  | 0.0441 |
| VASP | r2scan+rvv10 (spin) | 500 | Nb2V2S10 | 18.889 | 36 | −176.08572 |  | 0.0324 |
| VASP | r2scan+rvv10 (spin) | 500 | Nb4V4S20 | 18.889 | 26 | −351.84801 |  | 0.2507 |
| VASP | r2scan+rvv10 (spin) | 500 | Nb2V2S10 | 18.889 | 35 | −176.08555 |  | 0.0503 |
| VASP | r2scan+rvv10 (spin) | 600 | Nb2V2S10 | 18.889 | 59 | −176.15480 | 0.076 | 0.0298 |
| VASP | r2scan+rvv10 (spin) | 500 | Nb2V2S10 | 20.405 | 28 | −175.94203 |  | 0.1855 |
| VASP | r2scan+rvv10 (spin) | 500 | Nb2V2S10 | 20.405 | 28 | −175.63073 |  | 0.4556 |
| VASP | r2scan+rvv10 (spin) | 500 | Nb4V4S20 | 20.405 | 18 | −351.88545 |  | 0.1936 |
| VASP | r2scan+rvv10 (spin) | 500 | Nb2V2S10 | 20.405 | 33 | −175.94177 |  | 0.1840 |
| VASP | r2scan+rvv10 (spin) | 600 | Nb4V4S20 | 18.891 | 8 | −352.28201 | −0.032 | 0.0082 |
| VASP | r2scan+rvv10 (spin) | 600 | Nb4V4S20 | 18.885 | 8 | −352.31243 | −0.002 | 0.0148 |
| VASP | r2scan+rvv10 (spin) | 500 | V2P2S6 | 20.346 | 10 | −103.62378 |  | 0.2263 |
| VASP | r2scan+rvv10 (spin) | 600 | V2P2S6 | 19.805 | 10 | −103.69719 | 0.000 | 0.0061 |
| VASP | r2scan+rvv10 (spin) | 600 | V2P2S6 | 19.805 | 44 | −103.69806 | 0.100 | 0.0073 |
| VASP | r2scan+rvv10 | 500 | V2P2S6 | 19.805 | 17 | −101.45623 |  | 0.7284 |
| VASP | r2scan+rvv10 (spin) | 500 | V2P2S6 | 19.805 | 17 | −103.65686 |  | 0.0087 |
| VASP | r2scan+rvv10 (spin) | 500 | V2P2S6 | 19.805 | 17 | −104.18101 |  | 0.1126 |
| VASP | r2scan+rvv10 (spin) | 500 | V4P4S12 | 19.805 | 14 | −207.72068 |  | 0.5728 |
| VASP | r2scan+rvv10 (spin) | 500 | V2P2S6 | 19.805 | 24 | −103.65678 |  | 0.0090 |
| VASP | r2scan+rvv10 (spin) | 500 | V4P4S12 | 19.805 | 12 | −208.36207 |  | 0.1110 |
| VASP | r2scan+rvv10 (spin) | 500 | V2P2S6 | 19.805 | 22 | −103.65697 |  | 0.0096 |
| VASP | r2scan+rvv10 (spin) | 500 | V4P4S12 | 19.805 | 14 | −208.04092 |  | 0.5466 |
| VASP | r2scan+rvv10 (spin) | 500 | V4P4S12 | 19.805 | 14 | −208.03536 |  | 0.5496 |
| VASP | r2scan+rvv10 (spin) | 600 | V2P2S6 | 19.264 | 10 | −104.25481 | −0.041 | 0.0178 |
| VASP | r2scan+rvv10 (spin) | 600 | V2P2S6 | 19.264 | 33 | −104.25975 | 0.074 | 0.0176 |
| VASP | r2scan+rvv10 (spin) | 500 | Ta2V1S6 | 22.249 | 9 | −174.69123 |  | 0.1592 |
| VASP | r2scan+rvv10 (spin) | 600 | Ta2V1S6 | 19.969 | 20 | −174.85514 | 0.009 | 0.0176 |
| VASP | r2scan+rvv10 (spin) | 600 | Ta2V1S6 | 19.936 | 20 | −174.85519 | 0.003 | 0.0058 |
| VASP | r2scan+rvv10 | 500 | Ta2V1S6 | 19.936 | 50 | −174.31812 |  | 0.5419 |
| VASP | r2scan+rvv10 (spin) | 500 | Ta2V1S6 | 19.936 | 50 | −174.81921 |  | 0.0249 |
| VASP | r2scan+rvv10 (spin) | 500 | Ta4V2S12 | 19.936 | 42 | −349.77271 |  | 0.2941 |
| VASP | r2scan+rvv10 (spin) | 500 | Ta2V1S6 | 19.936 | 51 | −174.81839 |  | 0.0118 |
| VASP | r2scan+rvv10 (spin) | 600 | Ta4V2S12 | 20.052 | 19 | −349.87633 | 0.020 | 0.0161 |
| VASP | r2scan+rvv10 (spin) | 600 | Ta4V2S12 | 20.052 | 76 | −349.87175 | 0.092 | 0.0245 |
| VASP | r2scan+rvv10 (spin) | 500 | Ta2V1S6 | 22.249 | 40 | −174.67750 |  | 0.0907 |
| VASP | r2scan+rvv10 (spin) | 500 | Ta4V2S12 | 22.249 | 32 | −349.52177 |  | 0.1508 |
| VASP | r2scan+rvv10 (spin) | 500 | Ta2V1S6 | 22.249 | 40 | −174.67649 |  | 0.1033 |
| VASP | r2scan+rvv10 (spin) | 500 | Ti4Cl16 | 32.491 | 6 | −188.58104 |  | 0.0439 |
| VASP | r2scan+rvv10 | 600 | Ti4Cl16 | 28.611 | 4 | −188.85049 | −0.005 | 0.0056 |
| VASP | r2scan+rvv10 | 600 | Ti4Cl16 | 28.611 | 15 | −188.84979 | 0.090 | 0.0081 |
| VASP | r2scan+rvv10 (spin) | 500 | Ta2P2O10 | 11.914 | 8 | −216.38634 |  | 0.1196 |
| VASP | r2scan+rvv10 | 600 | Ta2P2O10 | 11.618 | 8 | −216.46231 | −0.026 | 0.0230 |
| VASP | r2scan+rvv10 | 600 | Ta2P2O10 | 11.618 | 26 | −216.46299 | −0.045 | 0.0224 |
| VASP | r2scan+rvv10 (spin) | 500 | Ti8S16Cl12O2 | 27.628 | 4 | −381.53874 |  | 0.0762 |
| VASP | r2scan+rvv10 | 600 | Ti8S16Cl12O2 | 23.309 | 2 | −382.36440 | −0.000 | 0.0173 |
| VASP | r2scan+rvv10 | 600 | Ti8S16Cl12O2 | 23.309 | 11 | −382.36462 | 0.082 | 0.0186 |
| VASP | r2scan+rvv10 (spin) | 500 | Ta6S18 | 19.998 | 6 | −467.97024 |  | 0.2123 |
| VASP | r2scan+rvv10 (spin) | 600 | Ta6S18 | 18.725 | 9 | −468.36986 | 0.002 | 0.0241 |
| VASP | r2scan+rvv10 (spin) | 500 | Ta6S18 | 18.725 | 21 | −468.32759 |  | 0.0440 |
| VASP | r2scan+rvv10 | 500 | Ta6S18 | 18.725 | 21 | −468.32757 |  | 0.0440 |
| VASP | r2scan+rvv10 | 600 | Ta6S18 | 18.725 | 36 | −468.37757 | 0.077 | 0.0368 |
| VASP | r2scan+rvv10 (spin) | 500 | Ti2S6 | 19.805 | 14 | −85.95747 |  | 0.0909 |
| VASP | r2scan+rvv10 | 600 | Ti2S6 | 18.596 | 14 | −86.06766 | −0.026 | 0.0049 |
| VASP | r2scan+rvv10 | 600 | Ti2S6 | 18.558 | 14 | −86.06762 | 0.026 | 0.0056 |
| VASP | r2scan+rvv10 | 600 | Ti2S6 | 18.558 | 50 | −86.07681 | 0.123 | 0.0159 |
| VASP | r2scan+rvv10 (spin) | 500 | Ti2S6 | 18.558 | 25 | −86.04635 |  | 0.0165 |
| VASP | r2scan+rvv10 | 500 | Ti2S6 | 18.558 | 25 | −86.04635 |  | 0.0165 |
| VASP | r2scan+rvv10 | 600 | Ti2S6 | 18.558 | 48 | −86.07672 | 0.124 | 0.0148 |
| VASP | r2scan+rvv10 (spin) | 500 | Cl6Ti1V1 | 28.290 | 7 | −79.64186 |  | 0.0710 |
| VASP | r2scan+rvv10 (spin) | 600 | Cl6Ti1V1 | 23.945 | 7 | −79.84119 | −0.006 | 0.0009 |
| VASP | r2scan+rvv10 (spin) | 600 | Cl6Ti1V1 | 23.866 | 7 | −79.84157 | 0.007 | 0.0018 |
| VASP | r2scan+rvv10 (spin) | 600 | Cl6Ti1V1 | 23.866 | 33 | −79.81885 | 0.157 | 0.0266 |
| VASP | r2scan+rvv10 | 500 | Cl6Ti1V1 | 23.866 | 13 | −78.25938 |  | 0.3392 |
| VASP | r2scan+rvv10 (spin) | 500 | Cl6Ti1V1 | 23.866 | 13 | −79.76271 |  | 0.0584 |
| VASP | r2scan+rvv10 (spin) | 500 | Cl6Ti1V1 | 23.866 | 13 | −79.76272 |  | 0.0584 |
| VASP | r2scan+rvv10 (spin) | 500 | Cl12Ti2V2 | 23.866 | 14 | −159.61987 |  | 0.0670 |
| VASP | r2scan+rvv10 (spin) | 500 | Cl12Ti2V2 | 23.866 | 8 | −159.62180 |  | 0.0640 |
| VASP | r2scan+rvv10 (spin) | 600 | Cl12Ti2V2 | 23.866 | 12 | −159.71203 | −0.132 | 0.0612 |
| VASP | r2scan+rvv10 (spin) | 500 | Cl6Ti1V1 | 28.290 | 14 | −79.62563 |  | 0.0601 |
| VASP | r2scan+rvv10 (spin) | 500 | Cl12Ti2V2 | 28.290 | 17 | −159.31275 |  | 0.0179 |
| VASP | r2scan+rvv10 (spin) | 500 | Cl6Ti1V1 | 28.290 | 18 | −79.61534 |  | 0.0318 |
| VASP | r2scan+rvv10 (spin) | 500 | Nb4P8S32 | 26.073 | 5 | −447.73576 |  | 0.1756 |
| VASP | r2scan+rvv10 | 600 | Nb4P8S32 | 24.089 | 3 | −448.13967 | 0.031 | 0.0036 |
| VASP | r2scan+rvv10 | 600 | Nb4P8S32 | 24.089 | 8 | −448.17746 | 0.079 | 0.0077 |
| VASP | r2scan+rvv10 (spin) | 500 | Nb8P4S40 | 27.201 | 3 | −591.12973 |  | 0.2443 |
| VASP | r2scan+rvv10 | 600 | Nb8P4S40 | 24.808 | 3 | −591.65122 | 0.016 | 0.0107 |
| VASP | r2scan+rvv10 | 600 | Nb8P4S40 | 24.808 | 10 | −591.64914 | 0.083 | 0.0099 |
| VASP | r2scan+rvv10 (spin) | 500 | Ta4S16V4 | 22.064 | 5 | −418.58232 |  | 0.2685 |
| VASP | r2scan+rvv10 (spin) | 600 | Ta4S16V4 | 19.761 | 9 | −419.15818 | −0.003 | 0.0054 |
| VASP | r2scan+rvv10 (spin) | 600 | Ta4S16V4 | 19.733 | 9 | −419.15832 | 0.001 | 0.0052 |
| VASP | r2scan+rvv10 | 500 | Ta4S16V4 | 19.733 | 19 | −417.65671 |  | 0.7222 |
| VASP | r2scan+rvv10 (spin) | 500 | Ta4S16V4 | 19.733 | 19 | −419.06342 |  | 0.0307 |
| VASP | r2scan+rvv10 (spin) | 500 | Ta4S16V4 | 19.733 | 19 | −418.55985 |  | 0.6420 |
| VASP | r2scan+rvv10 (spin) | 500 | Ta4S16V4 | 19.733 | 19 | −419.04744 |  | 0.0245 |
| VASP | r2scan+rvv10 (spin) | 500 | Ta4S16V4 | 19.733 | 19 | −418.55882 |  | 0.6495 |
| VASP | r2scan+rvv10 (spin) | 600 | Ta4S16V4 | 19.368 | 9 | −418.85424 | −0.037 | 0.0306 |
| VASP | r2scan+rvv10 (spin) | 600 | Ta4S16V4 | 19.733 | 28 | −419.15891 | 0.092 | 0.0332 |
| VASP | r2scan+rvv10 (spin) | 600 | Ta4S16V4 | 19.368 | 28 | −418.84732 | 0.057 | 0.0860 |
| VASP | r2scan+rvv10 (spin) | 500 | Ta4S16V4 | 22.064 | 18 | −418.59767 |  | 0.2623 |
| VASP | r2scan+rvv10 (spin) | 500 | Ta4S16V4 | 22.064 | 18 | −417.91360 |  | 0.6633 |
| VASP | r2scan+rvv10 (spin) | 500 | Ta4S16V4 | 22.064 | 18 | −418.58897 |  | 0.2612 |
| VASP | r2scan+rvv10 (spin) | 500 | Ta4S16V4 | 22.064 | 18 | −417.91712 |  | 0.6762 |
| VASP | r2scan+rvv10 (spin) | 500 | Ti1Ta3P6O24 | 14.169 | 4 | −451.56452 |  | 1.2810 |
| VASP | r2scan+rvv10 (spin) | 600 | Ti1Ta3P6O24 | 14.000 | 4 | −451.87154 | −0.075 | 0.0166 |
| VASP | r2scan+rvv10 (spin) | 600 | Ti1Ta3P6O24 | 14.000 | 14 | −451.87232 | −0.111 | 0.0170 |
| VASP | r2scan+rvv10 | 500 | Ti1Ta3P6O24 | 14.000 | 5 | −451.33499 |  | 0.7050 |
| VASP | r2scan+rvv10 (spin) | 500 | Ti1Ta3P6O24 | 14.000 | 5 | −451.79088 |  | 0.0112 |
| VASP | r2scan+rvv10 | 600 | Ti1Ta3P6O24 | 14.019 | 4 | −451.50616 | −0.077 | 0.0262 |
| VASP | r2scan+rvv10 | 600 | Ti1Ta3P6O24 | 13.992 | 4 | −451.50673 | 0.050 | 0.0114 |
| VASP | r2scan+rvv10 | 600 | Ti1Ta3P6O24 | 13.992 | 19 | −451.50393 | 0.087 | 0.0134 |
| VASP | r2scan+rvv10 (spin) | 600 | Ti1Ta3P6O24 | 14.000 | 10 | −451.87197 | −0.115 | 0.0167 |
| VASP | r2scan+rvv10 (spin) | 500 | V2S2Cl2 | 22.283 | 13 | −67.30301 |  | 0.3778 |
| VASP | r2scan+rvv10 (spin) | 600 | V2S2Cl2 | 20.012 | 13 | −67.44071 | 0.031 | 0.0196 |
| VASP | r2scan+rvv10 (spin) | 600 | V2S2Cl2 | 19.959 | 13 | −67.44086 | −0.003 | 0.0076 |
| VASP | r2scan+rvv10 (spin) | 600 | V2S2Cl2 | 19.959 | 60 | −67.44115 | 0.133 | 0.0076 |
| VASP | r2scan+rvv10 | 500 | V2S2Cl2 | 19.959 | 28 | −66.08245 |  | 1.6336 |
| VASP | r2scan+rvv10 (spin) | 500 | V2S2Cl2 | 19.959 | 28 | −67.40307 |  | 0.0151 |
| VASP | r2scan+rvv10 (spin) | 500 | V2S2Cl2 | 19.959 | 28 | −66.87240 |  | 0.7423 |
| VASP | r2scan+rvv10 (spin) | 500 | V4S4Cl4 | 19.959 | 18 | −134.78943 |  | 0.0515 |
| VASP | r2scan+rvv10 (spin) | 500 | V2S2Cl2 | 19.959 | 29 | −67.40311 |  | 0.0164 |
| VASP | r2scan+rvv10 (spin) | 500 | V4S4Cl4 | 19.959 | 18 | −133.93801 |  | 0.6520 |
| VASP | r2scan+rvv10 (spin) | 500 | V4S4Cl4 | 19.959 | 18 | −134.79719 |  | 0.0186 |
| VASP | r2scan+rvv10 (spin) | 500 | V4S4Cl4 | 19.959 | 17 | −134.79778 |  | 0.0573 |
| VASP | r2scan+rvv10 (spin) | 500 | V4S4Cl4 | 19.959 | 22 | −134.28460 |  | 0.4862 |
| VASP | r2scan+rvv10 (spin) | 500 | V4S4Cl4 | 19.959 | 22 | −134.30158 |  | 0.4942 |
| VASP | r2scan+rvv10 | 600 | V2S2Cl2 | 18.342 | 13 | −66.62446 | 0.030 | 0.0376 |
| VASP | r2scan+rvv10 | 600 | V2S2Cl2 | 18.326 | 28 | −66.63766 | −0.032 | 0.0179 |
| VASP | r2scan+rvv10 (spin) | 600 | V2S2Cl2 | 19.959 | 50 | −67.44111 | 0.139 | 0.0080 |
| VASP | r2scan+rvv10 | 600 | V2S2Cl2 | 18.326 | 121 | −66.63213 | 0.101 | 0.0250 |
| VASP | r2scan+rvv10 (spin) | 500 | V2S2Cl2 | 22.283 | 58 | −67.30336 |  | 0.3783 |
| VASP | r2scan+rvv10 (spin) | 500 | V2S2Cl2 | 22.283 | 58 | −66.92577 |  | 0.3682 |
| VASP | r2scan+rvv10 (spin) | 500 | V4S4Cl4 | 22.283 | 34 | −134.59760 |  | 0.3524 |
| VASP | r2scan+rvv10 (spin) | 500 | V2S2Cl2 | 22.283 | 60 | −67.30330 |  | 0.3779 |
| VASP | r2scan+rvv10 (spin) | 500 | Nb8P8S48 | 26.864 | 3 | −692.84777 |  | 0.2600 |
| VASP | r2scan+rvv10 | 600 | Nb8P8S48 | 26.224 | 3 | −693.16360 | −0.001 | 0.0152 |
| VASP | r2scan+rvv10 | 600 | Nb8P8S48 | 26.224 | 8 | −693.16159 | 0.066 | 0.0119 |
| VASP | r2scan+rvv10 | 600 | Nb8P8S48 | 26.224 | 6 | −693.16171 | 0.064 | 0.0116 |
| VASP | r2scan+rvv10 (spin) | 500 | Ti16S32Cl24O4 | 27.119 | 3 | −763.66781 |  | 0.0851 |
| VASP | r2scan+rvv10 | 600 | Ti16S32Cl24O4 | 23.988 | 3 | −764.70720 | 0.006 | 0.0104 |
| VASP | r2scan+rvv10 | 600 | Ti16S32Cl24O4 | 23.988 | 8 | −764.70716 | 0.082 | 0.0102 |
| VASP | r2scan+rvv10 (spin) | 500 | Ti2Ta2P6O24 | 13.843 | 4 | −417.27908 |  | 0.0773 |
| VASP | r2scan+rvv10 | 600 | Ti2Ta2P6O24 | 13.741 | 4 | −417.37149 | −0.023 | 0.0140 |
| VASP | r2scan+rvv10 | 600 | Ti2Ta2P6O24 | 13.741 | 10 | −417.37256 | −0.006 | 0.0126 |
